# The study of a defect for F1-1: K16CaPb11Br32O4

Its self-consistent runs, the preliminary ones and those for corrections included. Energies and band edges depend on the program, functional, cutoff and k-points. A gap that is reported also takes in k-points off these meshes. Identical rows are listed once. VASP's pressures are less well converged than its energies
| Program | Functional | Cutoff (eV) | Cell | Å³/atom | k-points | Energy (eV) | Band edges on its mesh (eV) | Pressure (GPa) | Largest force (eV/Å) |
| --- | --- | --- | --- | --- | --- | --- | --- | --- | --- |
| Our DFT code | r2scan+rvv10 | 500 | K16Ca1Pb11O4Br32 | 32.108 | 6 | −249274.17803 | 2.8985 6.6004 | −0.064 | 0.0623 |
| Our DFT code | r2scan+rvv10 | 500 | K16Ca1Pb11O4Br32 | 32.051 | 6 | −249274.18086 | 2.9261 6.6212 | 0.000 | 0.0096 |
| Our DFT code | r2scan+rvv10 | 500 | K16Ca1Pb11O4Br32 | 32.051 | 14 | −249274.18110 | 2.9388 6.6137 | −0.000 | 0.0096 |
| Our DFT code | r2scan (the frozen core as stored) | 500 | K16Ca1Pb11O4Br32 | 32.051 | 6 | −249368.75625 | 2.9377 6.6744 | 0.689 | 0.0267 |
| Our DFT code | r2scan (the frozen core as stored) | 500 | K16Ca1Pb11O4Br32 | 32.051 | 14 | −249368.75648 | 2.9502 6.6676 | 0.688 | 0.0267 |
| Our DFT code | r2scan (the frozen core as stored) | 500 | K16Ca1Pb11O4Br32 | 32.051 | 14 | −249368.75648 | 2.9502 6.6676 |  |  |
| Our DFT code | hse06 (the frozen core as stored) | 500 | K16Ca1Pb11O4Br32 | 32.051 | 3 | −248920.43402 | 2.6038 6.8438 |  |  |
| Our DFT code | r2scan (the frozen core as stored) | 500 | K16Ca1Pb11O4Br32 | 32.051 | 10 | −249368.75648 | 2.9289 6.6546 | 0.688 | 0.0267 |
| VASP | r2scan | 420 | K16Ca1Pb11O4Br32 | 32.051 | 10 | −1272.34900 |  | 0.767 | 0.0970 |
| VASP | r2scan+rvv10 | 420 | K16Ca1Pb11O4Br32 | 32.051 | 10 | −1256.11157 |  | 0.155 | 0.1115 |
| Our DFT code | r2scan | 500 | K16Ca1Pb11O4Br32 | 32.051 | 6 | −249368.81381 | 2.9418 6.6786 | 0.697 | 0.0257 |
| Our DFT code | r2scan | 500 | K16Ca1Pb11O4Br32 | 32.051 | 14 | −249368.81404 | 2.9543 6.6717 | 0.697 | 0.0257 |
| Our DFT code | r2scan | 500 | K16Ca1Pb11O4Br32 | 32.051 | 6 | −249368.81381 | 2.9418 6.6786 |  |  |
| VASP | r2scan+rvv10 | 420 | Bi2 | 36.734 | 85 | −116.42882 |  | −0.655 | 0.0733 |
| VASP | r2scan+rvv10 | 420 | Ca1 | 43.109 | 56 | −6.74479 |  | −0.135 | 0.0000 |
| VASP | r2scan+rvv10 | 420 | K1 | 76.265 | 35 | −5.71510 |  | −0.081 | 0.0000 |
| VASP | r2scan+rvv10 (spin) | 420 | O2 | 764.940 | 1 | −11.34130 |  | −0.025 | 1.5171 |
| VASP | r2scan+rvv10 | 420 | Pb1 | 31.126 | 72 | −55.89972 |  | −0.529 | 0.0000 |
| Our DFT code | r2scan+rvv10 (spin) | 500 | K1Br1 | 36.099 | 10 | −4337.16183 | 0.6198 5.5809 | −0.520 | 0.0000 |
| Our DFT code | r2scan+rvv10 | 500 | K1Br1 | 34.948 | 10 | −4337.16562 | 0.8420 5.8974 | 0.009 | 0.0000 |
| Our DFT code | r2scan+rvv10 | 500 | K1Br1 | 34.948 | 29 | −4337.16567 | 0.8419 5.8974 | 0.008 | 0.0000 |
| Our DFT code | r2scan+rvv10 (spin) | 500 | K4Pb8Br20 | 32.580 | 6 | −157379.01994 | 3.3292 6.8345 | −0.834 | 0.0463 |
| Our DFT code | r2scan+rvv10 | 500 | K4Pb8Br20 | 31.148 | 5 | −157379.17318 | 3.8640 7.3958 | 0.007 | 0.0072 |
| Our DFT code | r2scan+rvv10 | 500 | K4Pb8Br20 | 31.148 | 14 | −157379.17640 | 3.8639 7.3687 | 0.005 | 0.0073 |
| Our DFT code | r2scan+rvv10 (spin) | 500 | Pb12Br8O8 | 26.248 | 8 | −169903.23194 | 5.1291 7.8606 | −1.219 | 0.0900 |
| Our DFT code | r2scan+rvv10 | 500 | Pb12Br8O8 | 25.112 | 6 | −169903.33599 | 5.7004 8.3380 | 0.012 | 0.0134 |
| Our DFT code | r2scan+rvv10 | 500 | Pb12Br8O8 | 25.118 | 6 | −169903.33711 | 5.6996 8.3378 | 0.001 | 0.0075 |
| Our DFT code | r2scan+rvv10 | 500 | Pb12Br8O8 | 25.118 | 18 | −169903.35205 | 5.7108 8.3377 | −0.011 | 0.0086 |
| Our DFT code | r2scan+rvv10 (spin) | 500 | Br2Ca1O2Pb2 | 25.223 | 18 | −32382.95524 | 4.7128 7.6927 | −1.224 | 0.0618 |
| Our DFT code | r2scan+rvv10 | 500 | Br2Ca1O2Pb2 | 23.824 | 15 | −32383.00056 | 5.4132 8.5984 | −0.054 | 0.0191 |
| Our DFT code | r2scan+rvv10 | 500 | Br2Ca1O2Pb2 | 23.806 | 15 | −32383.00065 | 5.4254 8.6084 | 0.006 | 0.0241 |
| Our DFT code | r2scan+rvv10 | 500 | Br2Ca1O2Pb2 | 23.806 | 69 | −32383.00074 | 5.4401 8.2925 | 0.006 | 0.0239 |
| Our DFT code | r2scan+rvv10 (spin) | 500 | Ca3Bi1O3Br3 | 20.828 | 12 | −27966.40661 | 5.6752 10.2345 | 1.301 | 0.5804 |
| Our DFT code | r2scan+rvv10 | 500 | Ca3Bi1O3Br3 | 21.178 | 8 | −27966.42272 | 5.4764 10.0248 | −0.093 | 0.0367 |
| Our DFT code | r2scan+rvv10 | 500 | Ca3Bi1O3Br3 | 21.178 | 32 | −27966.42290 | 5.4532 9.9351 | −0.094 | 0.0364 |

Its other runs
| Program | Run | Functional | Cutoff or basis | Atoms | k-mesh | Charge | Energy (eV) | Levels round the gap (eV) |
| --- | --- | --- | --- | --- | --- | --- | --- | --- |
| VASP | supercell | pbesol | 300 eV | 64 | one point |  | −232.93348 | −0.676 −0.590 2.684 2.719 |
| VASP | supercell | pbesol | 300 eV | 64 | one point | +1 | −233.24710 | −0.647 −0.574 2.155 2.348 |
| VASP | supercell | pbesol | 300 eV | 64 | one point | +1 | −233.58044 | −0.681 −0.609 2.341 2.544 |
| VASP | supercell | pbesol | 300 eV | 64 | one point | +1 | −233.69094 | −0.665 −0.530 2.304 2.491 |
| VASP | supercell | pbesol | 300 eV | 64 | one point | -1 | −230.10930 | −0.620 1.337 2.472 2.735 |
| VASP | supercell | pbesol | 300 eV | 64 | one point | -1 | −230.41554 | −0.701 1.096 2.493 2.593 |
| VASP | supercell | pbesol | 300 eV | 64 | one point | -1 | −230.04619 | −0.544 1.029 2.239 2.706 |
| VASP | supercell | pbesol | 300 eV | 64 | one point | -1 | −230.41452 | −0.698 1.094 2.484 2.593 |
| VASP | supercell | pbesol | 300 eV | 64 | one point | -1 | −230.04255 | −0.541 1.056 2.266 2.712 |
| VASP | supercell | pbesol | 300 eV | 64 | one point | -3 | −226.92310 | 0.368 0.800 2.304 2.429 |
| VASP | supercell | pbesol | 300 eV | 64 | one point | -3 | −226.92309 | 0.351 0.787 2.293 2.422 |
| VASP | supercell | pbesol | 300 eV | 64 | one point | -3 | −226.92376 | 0.366 0.798 2.298 2.426 |
| VASP | supercell | pbesol | 300 eV | 64 | one point | -3 | −226.48883 | 1.066 1.169 2.619 2.706 |
| VASP | supercell | pbesol | 300 eV | 64 | one point | -3 | −226.92441 | 0.373 0.794 2.299 2.437 |
| VASP | supercell | pbesol | 300 eV | 64 | one point | +1 | −233.72158 | −0.694 −0.646 2.325 2.496 |
| VASP | supercell | pbesol | 300 eV | 64 | one point | -2 | −228.41151 | 1.043 1.419 2.488 2.570; −0.703 1.059 1.994 2.502 |
| VASP | supercell | pbesol | 300 eV | 64 | one point | -2 | −228.08208 | 1.128 2.101 2.533 2.616; −0.699 1.246 2.401 2.557 |
| VASP | supercell | pbesol | 300 eV | 64 | one point |  | −231.85065 | −0.657 1.460 2.443 2.637; −0.720 −0.655 2.167 2.512 |
| VASP | supercell | pbesol | 300 eV | 64 | one point |  | −231.82020 | −0.662 1.418 2.456 2.647; −0.702 −0.659 2.131 2.508 |
| VASP | supercell | pbesol | 300 eV | 64 | one point |  | −231.84842 | −0.655 1.439 2.438 2.638; −0.722 −0.653 2.151 2.509 |
| VASP | supercell | r2scan+rvv10 | 420 eV | 64 | one point |  | −1256.07834 | −0.600 −0.508 3.232 3.267 |
| VASP | supercell | r2scan+rvv10 | 420 eV | 64 | one point | +1 | −1258.94772 | −0.646 −0.570 2.723 2.988 |
| VASP | supercell | r2scan+rvv10 | 420 eV | 64 | one point | -1 | −1255.06418 | −0.635 1.345 3.013 3.096 |
| VASP | supercell | r2scan+rvv10 | 420 eV | 64 | one point |  | −1256.90811 | −0.602 1.429 2.922 3.137; −0.696 −0.600 2.729 3.018 |
